# Self-consistent phonons for TlPdCl3: TlPd2Cl5

Its self-consistent runs, the preliminary ones and those for corrections included. Energies and band edges depend on the cutoff and k-points, and different programs and functionals share no zero. A gap that is reported also takes in k-points off these meshes
| Program | Functional | Cutoff (eV) | Cell | Å³/atom | k-points | Energy (eV) | Band edges on its mesh (eV) | Pressure (GPa) | Largest force (eV/Å) |
| --- | --- | --- | --- | --- | --- | --- | --- | --- | --- |
| Our DFT code | r2scan+rvv10 | 500 | Tl2Pd2Cl6 | 24.511 | 16 | −43384.97588 | 5.5351 6.4553 | −0.053 | 0.0201 |
| Our DFT code | r2scan+rvv10 | 500 | Tl2Pd2Cl6 | 24.487 | 26 | −43384.98203 | 5.4547 6.4109 | 0.000 | 0.0000 |
| Our DFT code | r2scan+rvv10 | 500 | Tl2Pd2Cl6 | 24.487 | 26 | −43384.98203 | 5.4547 6.4109 | 0.000 | 0.0001 |
| Our DFT code | r2scan+rvv10 | 500 | Tl2Pd2Cl6 | 24.487 | 66 | −43384.98180 | 5.5783 6.4346 | 0.001 | 0.0002 |
| Our DFT code | r2scan+rvv10 | 500 | Tl2Pd2Cl6 | 24.487 | 53 | −43384.98185 | 5.5132 6.5059 | 0.001 | 0.0001 |
| Our DFT code | r2scan+rvv10 | 500 | Tl2Pd2Cl6 | 24.487 | 36 | −43384.98199 | 5.4759 6.5198 | 0.000 | 0.0003 |
| Our DFT code | r2scan+rvv10 | 500 | Tl6Pd6Cl18 | 25.276 | 12 | −130153.21541 | 5.1502 5.9684 | −0.324 | 2.3004 |
| Our DFT code | r2scan+rvv10 | 500 | Tl6Pd6Cl18 | 25.276 | 12 | −130153.54807 | 5.0631 6.1749 | 0.584 | 1.9134 |
| Our DFT code | r2scan+rvv10 | 500 | Tl6Pd6Cl18 | 25.276 | 12 | −130153.67526 | 5.0717 6.0378 | −0.461 | 1.6060 |
| Our DFT code | r2scan+rvv10 | 500 | Tl6Pd6Cl18 | 25.276 | 12 | −130153.39628 | 5.0385 6.1509 | 0.570 | 2.4308 |
| Our DFT code | r2scan+rvv10 | 500 | Tl6Pd6Cl18 | 25.276 | 12 | −130153.74352 | 5.0202 5.9910 | −0.370 | 1.5925 |
| Our DFT code | r2scan+rvv10 | 500 | Tl6Pd6Cl18 | 25.276 | 12 | −130153.86876 | 5.0030 6.0491 | −0.714 | 0.9566 |
| Our DFT code | r2scan+rvv10 | 500 | Tl6Pd6Cl18 | 25.276 | 12 | −130153.39577 | 5.0534 6.1353 | 0.338 | 2.6725 |
| Our DFT code | r2scan+rvv10 | 500 | Tl6Pd6Cl18 | 25.276 | 12 | −130153.34603 | 5.0554 6.0556 | −0.093 | 2.5095 |
| Our DFT code | r2scan+rvv10 | 500 | Tl6Pd6Cl18 | 25.276 | 12 | −130153.80177 | 5.0755 5.9478 | −0.656 | 1.7303 |
| Our DFT code | r2scan+rvv10 | 500 | Tl6Pd6Cl18 | 25.276 | 12 | −130153.65988 | 5.0015 5.9861 | −0.798 | 1.6255 |
